# Phonons of F3-1 in DFT: Th4Sc2Pd2O13

Calculated with VASP (r²SCAN+rVV10) and phonopy.

## The displacements

| Run | Atom | Displacement (Å) | Energy above the undisplaced cell (meV) | Restoring force over displacement (eV/Å²) | Electronic steps |
| --- | --- | --- | --- | --- | --- |
| 1 | O 1 | −0.0028 0.0082 0.0180 | 2.80 | 14.058 | 13 |
| 2 | O 1 | 0.0164 0.0114 −0.0000 | 1.58 | 7.773 | 13 |
| 3 | O 1 | −0.0164 0.0114 0.0000 | 2.47 | 12.644 | 13 |
| 4 | O 4 | −0.0028 0.0082 0.0180 | 2.10 | 10.536 | 13 |
| 5 | O 4 | 0.0164 0.0114 −0.0000 | 2.47 | 12.618 | 13 |
| 6 | O 4 | −0.0164 0.0114 0.0000 | 1.59 | 7.777 | 13 |
| 7 | O 7 | −0.0028 0.0082 0.0180 | 1.98 | 9.767 | 13 |
| 8 | O 7 | 0.0164 0.0114 −0.0000 | 3.16 | 15.836 | 13 |
| 9 | O 7 | −0.0164 0.0114 0.0000 | 3.16 | 15.832 | 13 |
| 10 | O 10 | −0.0028 0.0082 0.0180 | 1.76 | 8.911 | 13 |
| 11 | O 10 | 0.0164 0.0114 −0.0000 | 2.02 | 9.914 | 13 |
| 12 | O 10 | −0.0164 0.0114 0.0000 | 2.00 | 9.994 | 13 |
| 13 | O 13 | −0.0028 0.0082 0.0180 | 1.81 | 8.782 | 13 |
| 14 | O 13 | 0.0164 0.0114 −0.0000 | 2.01 | 10.000 | 13 |
| 15 | O 13 | −0.0164 0.0114 0.0000 | 2.01 | 9.906 | 13 |
| 16 | O 16 | −0.0028 0.0082 0.0180 | 1.87 | 9.253 | 13 |
| 17 | O 16 | 0.0164 0.0114 −0.0000 | 1.55 | 7.613 | 13 |
| 18 | O 16 | −0.0164 0.0114 0.0000 | 3.83 | 19.038 | 13 |
| 19 | O 19 | −0.0028 0.0082 0.0180 | 1.68 | 8.543 | 13 |
| 20 | O 19 | 0.0164 0.0114 −0.0000 | 1.93 | 9.605 | 13 |
| 21 | O 19 | −0.0164 0.0114 0.0000 | 2.37 | 12.059 | 13 |
| 22 | O 22 | −0.0028 0.0082 0.0180 | 1.63 | 8.360 | 13 |
| 23 | O 22 | 0.0164 0.0114 −0.0000 | 2.98 | 14.728 | 13 |
| 24 | O 22 | −0.0164 0.0114 0.0000 | 1.84 | 9.270 | 13 |
| 25 | O 25 | −0.0028 0.0082 0.0180 | 2.20 | 11.001 | 13 |
| 26 | O 25 | 0.0164 0.0114 −0.0000 | 3.83 | 19.088 | 13 |
| 27 | O 25 | −0.0164 0.0114 0.0000 | 1.55 | 7.633 | 13 |
| 28 | O 28 | −0.0028 0.0082 0.0180 | 2.35 | 11.598 | 13 |
| 29 | O 28 | 0.0164 0.0114 −0.0000 | 2.46 | 12.246 | 13 |
| 30 | O 28 | −0.0164 0.0114 0.0000 | 2.27 | 11.388 | 13 |
| 31 | O 31 | −0.0028 0.0082 0.0180 | 2.54 | 12.401 | 13 |
| 32 | O 31 | 0.0164 0.0114 −0.0000 | 1.85 | 9.303 | 13 |
| 33 | O 31 | −0.0164 0.0114 0.0000 | 2.98 | 14.749 | 13 |
| 34 | O 34 | −0.0028 0.0082 0.0180 | 2.42 | 12.158 | 13 |
| 35 | O 34 | 0.0164 0.0114 −0.0000 | 2.27 | 11.405 | 13 |
| 36 | O 34 | −0.0164 0.0114 0.0000 | 2.46 | 12.239 | 13 |
| 37 | O 37 | −0.0028 0.0082 0.0180 | 1.95 | 9.645 | 13 |
| 38 | O 37 | 0.0164 0.0114 −0.0000 | 2.37 | 12.060 | 13 |
| 39 | O 37 | −0.0164 0.0114 0.0000 | 1.93 | 9.556 | 13 |
| 40 | Sc 40 | −0.0028 0.0082 0.0180 | 2.49 | 12.667 | 13 |
| 41 | Sc 40 | 0.0164 0.0114 −0.0000 | 2.59 | 12.646 | 13 |
| 42 | Sc 40 | −0.0164 0.0114 0.0000 | 2.43 | 12.225 | 13 |
| 43 | Sc 43 | −0.0028 0.0082 0.0180 | 2.81 | 13.715 | 13 |
| 44 | Sc 43 | 0.0164 0.0114 −0.0000 | 2.44 | 12.262 | 13 |
| 45 | Sc 43 | −0.0164 0.0114 0.0000 | 2.58 | 12.675 | 13 |
| 46 | Pd 46 | −0.0028 0.0082 0.0180 | 5.30 | 26.961 | 13 |
| 47 | Pd 46 | 0.0164 0.0114 −0.0000 | 5.74 | 28.732 | 13 |
| 48 | Pd 46 | −0.0164 0.0114 0.0000 | 4.71 | 23.467 | 13 |
| 49 | Pd 49 | −0.0028 0.0082 0.0180 | 2.63 | 12.653 | 13 |
| 50 | Pd 49 | 0.0164 0.0114 −0.0000 | 4.72 | 23.532 | 13 |
| 51 | Pd 49 | −0.0164 0.0114 0.0000 | 5.75 | 28.731 | 13 |
| 52 | Th 52 | −0.0028 0.0082 0.0180 | 2.81 | 14.156 | 13 |
| 53 | Th 52 | 0.0164 0.0114 −0.0000 | 3.54 | 17.724 | 13 |
| 54 | Th 52 | −0.0164 0.0114 0.0000 | 3.23 | 15.930 | 13 |
| 55 | Th 55 | −0.0028 0.0082 0.0180 | 3.76 | 18.804 | 13 |
| 56 | Th 55 | 0.0164 0.0114 −0.0000 | 4.10 | 20.555 | 13 |
| 57 | Th 55 | −0.0164 0.0114 0.0000 | 4.35 | 21.719 | 13 |
| 58 | Th 58 | −0.0028 0.0082 0.0180 | 3.79 | 18.912 | 13 |
| 59 | Th 58 | 0.0164 0.0114 −0.0000 | 4.36 | 21.741 | 13 |
| 60 | Th 58 | −0.0164 0.0114 0.0000 | 4.09 | 20.532 | 13 |
| 61 | Th 61 | −0.0028 0.0082 0.0180 | 3.15 | 15.523 | 13 |
| 62 | Th 61 | 0.0164 0.0114 −0.0000 | 3.23 | 15.943 | 13 |
| 63 | Th 61 | −0.0164 0.0114 0.0000 | 3.54 | 17.689 | 13 |
| 64 | O 1 | 0.0028 −0.0082 −0.0180 | 2.69 | 13.380 | 13 |
| 65 | O 1 | −0.0164 −0.0114 0.0000 | 1.49 | 7.572 | 13 |
| 66 | O 1 | 0.0164 −0.0114 −0.0000 | 2.48 | 12.079 | 13 |
| 67 | O 4 | 0.0028 −0.0082 −0.0180 | 2.12 | 10.519 | 13 |
| 68 | O 4 | −0.0164 −0.0114 0.0000 | 2.47 | 12.045 | 13 |
| 69 | O 4 | 0.0164 −0.0114 −0.0000 | 1.49 | 7.560 | 13 |
| 70 | O 7 | 0.0028 −0.0082 −0.0180 | 1.94 | 9.801 | 13 |
| 71 | O 7 | −0.0164 −0.0114 0.0000 | 2.97 | 14.792 | 13 |
| 72 | O 7 | 0.0164 −0.0114 −0.0000 | 2.97 | 14.779 | 13 |
| 73 | O 10 | 0.0028 −0.0082 −0.0180 | 1.85 | 9.100 | 13 |
| 74 | O 10 | −0.0164 −0.0114 0.0000 | 2.02 | 10.259 | 13 |
| 75 | O 10 | 0.0164 −0.0114 −0.0000 | 1.94 | 9.676 | 13 |
| 76 | O 13 | 0.0028 −0.0082 −0.0180 | 1.68 | 8.618 | 13 |
| 77 | O 13 | −0.0164 −0.0114 0.0000 | 1.94 | 9.709 | 13 |
| 78 | O 13 | 0.0164 −0.0114 −0.0000 | 2.02 | 10.219 | 13 |
| 79 | O 16 | 0.0028 −0.0082 −0.0180 | 1.91 | 9.605 | 13 |
| 80 | O 16 | −0.0164 −0.0114 0.0000 | 1.55 | 7.865 | 13 |
| 81 | O 16 | 0.0164 −0.0114 −0.0000 | 3.89 | 19.498 | 13 |
| 82 | O 19 | 0.0028 −0.0082 −0.0180 | 1.80 | 8.788 | 13 |
| 83 | O 19 | −0.0164 −0.0114 0.0000 | 1.95 | 9.751 | 13 |
| 84 | O 19 | 0.0164 −0.0114 −0.0000 | 2.42 | 11.830 | 13 |
| 85 | O 22 | 0.0028 −0.0082 −0.0180 | 1.72 | 8.376 | 13 |
| 86 | O 22 | −0.0164 −0.0114 0.0000 | 2.93 | 14.781 | 13 |
| 87 | O 22 | 0.0164 −0.0114 −0.0000 | 1.94 | 9.638 | 13 |
| 88 | O 25 | 0.0028 −0.0082 −0.0180 | 2.17 | 10.800 | 13 |
| 89 | O 25 | −0.0164 −0.0114 0.0000 | 3.90 | 19.494 | 13 |
| 90 | O 25 | 0.0164 −0.0114 −0.0000 | 1.56 | 7.854 | 13 |
| 91 | O 28 | 0.0028 −0.0082 −0.0180 | 2.38 | 11.976 | 13 |
| 92 | O 28 | −0.0164 −0.0114 0.0000 | 2.52 | 12.591 | 13 |
| 93 | O 28 | 0.0164 −0.0114 −0.0000 | 2.24 | 11.099 | 13 |
| 94 | O 31 | 0.0028 −0.0082 −0.0180 | 2.53 | 12.909 | 13 |
| 95 | O 31 | −0.0164 −0.0114 0.0000 | 1.95 | 9.649 | 13 |
| 96 | O 31 | 0.0164 −0.0114 −0.0000 | 2.94 | 14.781 | 13 |
| 97 | O 34 | 0.0028 −0.0082 −0.0180 | 2.40 | 11.863 | 13 |
| 98 | O 34 | −0.0164 −0.0114 0.0000 | 2.25 | 11.114 | 13 |
| 99 | O 34 | 0.0164 −0.0114 −0.0000 | 2.52 | 12.591 | 13 |
| 100 | O 37 | 0.0028 −0.0082 −0.0180 | 1.88 | 9.471 | 13 |
| 101 | O 37 | −0.0164 −0.0114 0.0000 | 2.42 | 11.854 | 13 |
| 102 | O 37 | 0.0164 −0.0114 −0.0000 | 1.94 | 9.746 | 13 |
| 103 | Sc 40 | 0.0028 −0.0082 −0.0180 | 2.51 | 12.272 | 13 |
| 104 | Sc 40 | −0.0164 −0.0114 0.0000 | 2.56 | 13.046 | 13 |
| 105 | Sc 40 | 0.0164 −0.0114 −0.0000 | 2.46 | 12.169 | 13 |
| 106 | Sc 43 | 0.0028 −0.0082 −0.0180 | 2.78 | 14.168 | 13 |
| 107 | Sc 43 | −0.0164 −0.0114 0.0000 | 2.47 | 12.209 | 13 |
| 108 | Sc 43 | 0.0164 −0.0114 −0.0000 | 2.57 | 13.052 | 13 |
| 109 | Pd 46 | 0.0028 −0.0082 −0.0180 | 5.49 | 26.875 | 13 |
| 110 | Pd 46 | −0.0164 −0.0114 0.0000 | 5.81 | 28.905 | 13 |
| 111 | Pd 46 | 0.0164 −0.0114 −0.0000 | 4.78 | 23.916 | 13 |
| 112 | Pd 49 | 0.0028 −0.0082 −0.0180 | 2.49 | 12.853 | 13 |
| 113 | Pd 49 | −0.0164 −0.0114 0.0000 | 4.79 | 23.883 | 13 |
| 114 | Pd 49 | 0.0164 −0.0114 −0.0000 | 5.81 | 28.936 | 13 |
| 115 | Th 52 | 0.0028 −0.0082 −0.0180 | 2.82 | 13.910 | 13 |
| 116 | Th 52 | −0.0164 −0.0114 0.0000 | 3.56 | 17.709 | 13 |
| 117 | Th 52 | 0.0164 −0.0114 −0.0000 | 3.18 | 16.048 | 13 |
| 118 | Th 55 | 0.0028 −0.0082 −0.0180 | 3.78 | 18.844 | 13 |
| 119 | Th 55 | −0.0164 −0.0114 0.0000 | 4.15 | 20.598 | 13 |
| 120 | Th 55 | 0.0164 −0.0114 −0.0000 | 4.32 | 21.550 | 13 |
| 121 | Th 58 | 0.0028 −0.0082 −0.0180 | 3.79 | 18.919 | 13 |
| 122 | Th 58 | −0.0164 −0.0114 0.0000 | 4.32 | 21.579 | 13 |
| 123 | Th 58 | 0.0164 −0.0114 −0.0000 | 4.14 | 20.573 | 13 |
| 124 | Th 61 | 0.0028 −0.0082 −0.0180 | 3.09 | 15.643 | 13 |
| 125 | Th 61 | −0.0164 −0.0114 0.0000 | 3.18 | 16.068 | 13 |
| 126 | Th 61 | 0.0164 −0.0114 −0.0000 | 3.55 | 17.674 | 13 |

## The run that the report quotes

```
DAV:   7    -0.152508728835E+04   -0.49152E-03   -0.98398E-03 10176   0.355E-01    0.272E-01
DAV:   8    -0.152508726787E+04    0.20488E-04   -0.16585E-03 10328   0.213E-01    0.675E-02
DAV:   9    -0.152508730262E+04   -0.34753E-04   -0.63840E-04 10480   0.898E-02    0.278E-02
DAV:  10    -0.152508732462E+04   -0.22005E-04   -0.13531E-04 10312   0.545E-02    0.225E-02
DAV:  11    -0.152508733093E+04   -0.63020E-05   -0.44770E-05  8880   0.287E-02    0.152E-02
DAV:  12    -0.152508733210E+04   -0.11754E-05   -0.32380E-05  8848   0.230E-02    0.160E-02
DAV:  13    -0.152508733281E+04   -0.70357E-06   -0.66871E-06  5456   0.137E-02
   1 F= -.15250873E+04 E0= -.15250873E+04  d E =-.116203E-39
```

```
  FREE ENERGIE OF THE ION-ELECTRON SYSTEM (eV)
  ---------------------------------------------------
  free  energy   TOTEN  =     -1525.08733281 eV

  energy  without entropy=    -1525.08733281  energy(sigma->0) =    -1525.08733281
 POSITION                                       TOTAL-FORCE (eV/Angst)
 -----------------------------------------------------------------------------------
      2.27622      9.93846      3.82736        -0.009538      0.001074      0.001547
      2.27622      6.03913      3.82736        -0.004920     -0.002379     -0.001345
     -6.11025      7.98880      3.83590        -0.004900      0.001053     -0.000637
      4.78970      7.98880      4.72289         0.079515     -0.027065     -0.002222
     -3.59677      9.93846      4.73142         0.001811     -0.000051      0.001190
     -3.59677      6.03913      4.73142         0.004004      0.003873      0.004602
     -0.66028      1.97286      4.27939         0.175045     -0.130261      0.065592
     -0.66028      9.77151      4.27939         0.000040     -0.001725     -0.000021
     -0.66028      5.87218      4.27939         0.000989     -0.003793     -0.001284
     -1.29602      1.88518      0.23193         0.003461     -0.000993      0.003854
     -1.29602      9.68383      0.23193         0.001038     -0.000585      0.000822
     -1.29602      5.78451      0.23193         0.003511     -0.003905      0.005253
     -0.02454      9.68383      8.32685        -0.000900     -0.001344     -0.001775
     -0.02454      5.78451      8.32685        -0.001172     -0.001095      0.000367
     -0.02454     13.58316      8.32685        -0.000675     -0.000319     -0.004301
     -3.82338      3.82417      2.71090         0.166643     -0.082218      0.055598
      4.56309      5.77383      2.70236         0.000539     -0.004814     -0.000521
     -3.82338      7.72349      2.71090        -0.000767      0.002439      0.000302
      1.85371      7.76690      1.74857        -0.005217     -0.000709      0.000424
      1.85371      3.86757      1.74857        -0.001851      0.000655      0.002688
     -6.53275      5.81724      1.75711        -0.006797      0.005938     -0.000096
     -0.87776      3.83476      2.22794         0.062157     -0.009582     -0.005763
     -0.87776     11.63341      2.22794         0.000551      0.002576      0.004909
     -0.87776      7.73409      2.22794         0.000108     -0.000396      0.001538
      2.50282      7.72349      5.84788         0.000255      0.000379     -0.001848
     -5.88365      9.67315      5.85642        -0.005523     -0.006196     -0.002635
      2.50282     11.62282      5.84788        -0.000276      0.000695     -0.000149
      2.64263      9.65836      7.60817        -0.001082     -0.000081     -0.000431
     -5.74384     11.60803      7.61671        -0.001075      0.000230     -0.001911
     -5.74384      7.70870      7.61671        -0.001696      0.001230     -0.004183
     -0.44280      7.73409      6.33084         0.001539      0.000542     -0.001608
     -0.44280      3.83476      6.33084         0.001538     -0.002221     -0.003056
     -0.44280     11.63341      6.33084         0.000300      0.004937     -0.005362
      4.42328      7.70870      0.94207         0.001047     -0.005355     -0.004138
      4.42328      3.80938      0.94207        -0.000506      0.000669      0.000760
     -3.96319      5.75904      0.95061         0.000471      0.008697     -0.008076
      5.21220      9.71656      6.80167         0.004576      0.002093      0.000325
     -3.17427     11.66622      6.81021         0.004028     -0.001820      0.001684
     -3.17427      7.76690      6.81021         0.002169      0.002145     -0.002790
      3.43123      9.56604      5.65640         0.009544     -0.000911     -0.010440
      3.43123      5.66672      5.65640         0.005232      0.009715      0.000440
     -4.95524      7.61638      5.66493         0.004154     -0.005227      0.003487
      3.63468      7.61638      2.89385         0.024033      0.029599      0.005278
     -4.75179      9.56604      2.90239         0.004156      0.000292     -0.003439
     -4.75179      5.66672      2.90239         0.018045     -0.027724     -0.003143
      0.88167     10.82308      4.99069         0.002228     -0.001124      0.003570
      0.88167      6.92376      4.99069         0.000527      0.001291      0.005268
     -7.50480      8.87342      4.99923         0.013352      0.010979      0.005505
     -2.18583      3.01299      3.56807        -0.535745      0.244672     -0.121807
     -2.20223     10.82309      3.56809        -0.001646     -0.000332     -0.005123
     -2.20223      6.92376      3.56809        -0.001291      0.000218     -0.003712
     -1.79769     13.56701      6.52303        -0.023815     -0.004165      0.025771
     -1.79769      9.66768      6.52303        -0.000241     -0.002083      0.001037
     -1.79769      5.76836      6.52303        -0.003586      0.001183     -0.001574
     -2.64262      3.83988      0.58037        -0.027448      0.000702      0.028687
      5.74385      5.78954      0.57183        -0.002165      0.002832     -0.000641
     -2.64262      7.73921      0.58037        -0.001025     -0.002203      0.001573
      1.32206      7.73921      7.97841         0.000890      0.001049     -0.001826
     -7.06441      9.68887      7.98695         0.003580     -0.000139      0.008484
      1.32206     11.63853      7.97841         0.003084      0.000725      0.004100
      0.47713      9.66768      2.03575         0.003286     -0.002805     -0.000384
      0.47713      5.76836      2.03575         0.005253      0.009705     -0.001294
      0.47713      1.86903      2.03575         0.031159     -0.018567     -0.037127
 -----------------------------------------------------------------------------------
    total drift:                               -0.001659     -0.001942     -0.002651
```

## Frequencies at the wave vectors that the supercell holds, in THz

(−0.333, −0.333, 0.333): 2.29 2.53 2.61 2.77 2.84 3.00 3.31 3.39 3.74 3.94 4.18 4.41 4.47 4.65 4.92 5.06 5.18 5.32 6.33 6.45 6.78 6.96 7.19 7.70 8.07 8.18 8.39 8.49 9.03 9.20 9.38 9.61 9.76 9.96 10.36 10.69 11.03 11.18 11.22 11.48 11.74 12.02 12.20 12.70 12.97 13.19 13.50 13.66 14.10 14.44 14.59 14.72 15.09 15.41 16.24 16.53 17.42 17.53 17.67 17.79 18.26 19.26 19.49

Further known sources of error: the phonons' missing dipole–dipole term.
